# Inelastic neutron scattering: Na3Hg2HN6O19, polymorph S15

The nominal charges in Na3Hg2HN6O19 are Na +1, Hg +2, H +1, N +5 and O -2.

Inelastic neutron scattering of polymorph S15: peaks of a powder's coherent one-phonon spectrum at 20 K, from the learned potential's phonons, averaged over Q from 2 to 10 1/Å
A peak is a bin, 1.30 meV wide, that stands over three combined standard errors above the dip between it and any higher one. The search starts after the first bin that lies wholly above 0.1 THz, and at most the ten highest are listed.
| Energy (meV) | THz | S (fm² per meV and atom) | Standard error of S over ten batches of directions |
| --- | --- | --- | --- |
| 3.2 | 0.78 | 0.3635 | ±0.0037 |
| 13.6 | 3.29 | 0.2561 | ±0.0017 |
| 31.7 | 7.67 | 0.0336 | ±0.0005 |
| 34.3 | 8.30 | 0.0208 | ±0.0004 |
| 36.9 | 8.93 | 0.0199 | ±0.0004 |
| 39.5 | 9.55 | 0.0323 | ±0.0005 |
| 90.0 | 21.77 | 0.0519 | ±0.0005 |
| 95.2 | 23.02 | 0.0249 | ±0.0002 |
| 101.7 | 24.59 | 0.0577 | ±0.0008 |
| 104.3 | 25.22 | 0.0421 | ±0.0004 |

Limits and warnings
The bars cover the sampling alone. Incoherent scattering, absorption, scattering by several phonons and the modes' widths are left out, as is which Q and E an instrument can reach.
In S15 41% of the rms force at 300 K isn't harmonic, so its values at that temperature and above are rough.
For H in S15 51% of the rms force isn't harmonic at 100 K, so that element's motion is rough from there.
No separate long-range electric term is added to the phonons, so the splitting of longitudinal from transverse optical modes is missing at Γ and rough near it.
Neutrons are strongly absorbed by natural Hg, and that absorption is left out.
Ordinary hydrogen scatters mostly incoherently, so a measured spectrum would follow its own motion instead.

Wall time and hardware
The phonons, the pair distributions and the neutron spectra together, in the learned potential, for S15 (62 atoms in the cell): 148 s on one H100 and 20 CPU cores, both shared with up to five other calculations.
